# Thermal expansion and heat capacity: ZnFeNiI6, polymorph S194

The nominal charges in ZnFeNiI6 are Zn +2, Fe +2, Ni +2 and I -1.

Thermal expansion and heat capacity of polymorph S194, from harmonic phonons in the learned potential
| At 300 K | Value | Error bar | The bar covers |
| --- | --- | --- | --- |
| Volume expansion, first order (10⁻⁶/K) | 68.0 | ±6.1 | supercell, mesh and strain; the two theories |
| Volume expansion, quasi-harmonic over volume (10⁻⁶/K) | 73.9 | ±6.0 | the two theories; the fit's range |
| Grüneisen parameter, αBV/Cv | 0.94 | ±0.08 | supercell, mesh and strain; the two theories |
| Cp (J/(K mol of atoms)) | 24.82 | ±0.09 | supercell, mesh and strain; the expansion's bar |
| Vibrational entropy (J/(K mol of atoms)) | 45.94 | ±0.01 | supercell, mesh and strain |
| Static bulk modulus (GPa) | 17.6 | ±0.1 | supercell, mesh and strain |
| Bulk modulus, quasi-harmonic over volume (GPa) | 14.9 | ±0.3 | the fit's range |
| Cp (J/(g K)) | 0.237 | ±0.001 | supercell, mesh and strain; the expansion's bar |
| Debye temperature of the hot limit, from the mean square frequency (K) | 214 | not calculated | nothing |

Linear expansion of S194 at 300 K, to first order (10⁻⁶/K)
| Run | Along a | Along b | Along c | Least principal value | Middle | Greatest |
| --- | --- | --- | --- | --- | --- | --- |
| Main | 15.2 | 18.3 | 34.4 | 15.2 | 16.9 | 35.9 |
| Repeated with other settings | 14.8 | 18.5 | 36.1 | 14.8 | 17.0 | 37.8 |

Against temperature
| T (K) | Volume expansion, first order (10⁻⁶/K) | Volume expansion, quasi-harmonic over volume (10⁻⁶/K) | Cp, first order (J/(g K)) | Bulk modulus, quasi-harmonic over volume (GPa) |
| --- | --- | --- | --- | --- |
| 100 | 59.7 | 62.8 | 0.196 | 16.5 |
| 200 | 66.5 | 71.1 | 0.229 | 15.7 |
| 300 | 68.0 | 73.9 | 0.237 | 14.9 |
| 400 | 68.5 | 75.5 | 0.242 | 14.2 |
| 600 | 68.9 | 77.2 | 0.247 | 12.8 |

Sources of the error bar on the first-order volume expansion of S194, added in quadrature
| Source | Arithmetic | Change (10⁻⁶/K) |
| --- | --- | --- |
| supercell, mesh and strain | 69.63 − 67.99 | 1.64 |
| the two theories | 73.91 − 67.99 | 5.92 |

Limits and warnings
No bar covers anharmonicity beyond the quasi-harmonic level or the functional's error.
The potential has no spins, so magnetic order, its heat capacity and its coupling to the lattice are left out.
In S194 46% of the rms force at 600 K isn't harmonic, so its values at that temperature and above are rough.
For Fe in S194 41% of the rms force isn't harmonic at 300 K, so that element's motion is rough from there.
No separate long-range electric term is added to the phonons, so the splitting of longitudinal from transverse optical modes is missing at Γ and rough near it.
Values above room temperature assume that the phase survives.

Wall time and hardware
The relaxation and the phonons at rest, under strain and at each volume, with their tests, in the learned potential, for S194 (18 atoms in the cell): 6 s on one H100 and 20 CPU cores, both shared with up to five other calculations.
